# A comparison of methods: Se4Si3Cl4 (part 2 of 2)

The nominal charges in Se4Si3Cl4 are Se +4, Si -4 and Cl -1.

VASP's OUTCAR for polymorph S37, relaxed in r2SCAN+D3(BJ)
  FREE ENERGIE OF THE ION-ELECTRON SYSTEM (eV)
  ---------------------------------------------------
  free  energy   TOTEN  =      -119.05925389 eV
  energy  without entropy=     -119.05925389  energy(sigma->0) =     -119.05925389
 Edisp (eV)   -1.12408
  in kB      -0.11328    -0.12469    -0.15677     0.00709     0.04034    -0.00038
  external pressure =       -0.13 kB  Pullay stress =        0.00 kB
 VOLUME and BASIS-vectors are now :
 -----------------------------------------------------------------------------
  energy-cutoff  :      600.00
  volume of cell :      319.79
      direct lattice vectors                 reciprocal lattice vectors
     5.824264813  0.000860512  0.000324923     0.171711442 -0.088892222 -0.050530865
     2.906889553  5.622681865 -0.013189656    -0.000026215  0.177861956 -0.001137888
     2.906443671  0.062906406  9.765867714    -0.000005748  0.000243176  0.102397599
  length of vectors
     5.824264886  6.329670781 10.189383899     0.199849981  0.177865598  0.102397888

VASP's OUTCAR for polymorph S37, relaxed in r2SCAN+D4
  FREE ENERGIE OF THE ION-ELECTRON SYSTEM (eV)
  ---------------------------------------------------
  free  energy   TOTEN  =      -118.92578843 eV
  energy  without entropy=     -118.92578843  energy(sigma->0) =     -118.92578843
  Edisp (eV):   -0.97818
  in kB      -0.07839    -0.07096    -0.11507     0.01158     0.04055     0.00555
  external pressure =       -0.09 kB  Pullay stress =        0.00 kB
 VOLUME and BASIS-vectors are now :
 -----------------------------------------------------------------------------
  energy-cutoff  :      600.00
  volume of cell :      323.45
      direct lattice vectors                 reciprocal lattice vectors
     5.832488150  0.000243041 -0.000417920     0.171453500 -0.088434897 -0.050216056
     2.910400080  5.649214361 -0.011737469    -0.000007462  0.177017134 -0.001191206
     2.909295857  0.066182427  9.816703257     0.000007290  0.000207888  0.101863630
  length of vectors
     5.832488170  6.354855568 10.238947471     0.199345644  0.177021142  0.101863843

VASP's OUTCAR for polymorph S37, relaxed in r2SCAN+rVV10
  FREE ENERGIE OF THE ION-ELECTRON SYSTEM (eV)
  ---------------------------------------------------
  free  energy   TOTEN  =      -115.97277457 eV
  energy  without entropy=     -115.97277457  energy(sigma->0) =     -115.97277457
  in kB      -0.08465    -0.32545    -0.42449     0.02071     0.12002     0.02673
  external pressure =       -0.28 kB  Pullay stress =        0.00 kB
 VOLUME and BASIS-vectors are now :
 -----------------------------------------------------------------------------
  energy-cutoff  :      600.00
  volume of cell :      317.19
      direct lattice vectors                 reciprocal lattice vectors
     5.825916864  0.001620862  0.002548092     0.171694347 -0.089376725 -0.051851681
     2.905341423  5.591772039 -0.018197583    -0.000050175  0.178863325  0.000943075
     2.914960215 -0.050533708  9.739293234    -0.000045014  0.000357585  0.102692183
  length of vectors
     5.825917647  6.301527947 10.166286412     0.200388983  0.178865818  0.102692816

VASP's OUTCAR for polymorph S42, relaxed in r2SCAN+D3(BJ)
  FREE ENERGIE OF THE ION-ELECTRON SYSTEM (eV)
  ---------------------------------------------------
  free  energy   TOTEN  =      -238.10283038 eV
  energy  without entropy=     -238.10283038  energy(sigma->0) =     -238.10283038
 Edisp (eV)   -2.26894
  in kB      -0.83462    -1.17129    -0.00464     0.00000    -0.00000     0.00525
  external pressure =       -0.67 kB  Pullay stress =        0.00 kB
 VOLUME and BASIS-vectors are now :
 -----------------------------------------------------------------------------
  energy-cutoff  :      600.00
  volume of cell :      635.41
      direct lattice vectors                 reciprocal lattice vectors
     0.005103192 -0.000000000 -5.805444255     0.000049073  0.000000000 -0.172252063
   -10.851885013  0.000000000 -0.003091622    -0.092149866 -0.049574130 -0.000081003
    -5.425942507 10.085905661 -0.001545811     0.000000000  0.099148260 -0.000000000
  length of vectors
     5.805446498 10.851885454 11.452787760     0.172252070  0.104638419  0.099148260

VASP's OUTCAR for polymorph S42, relaxed in r2SCAN+D4
  FREE ENERGIE OF THE ION-ELECTRON SYSTEM (eV)
  ---------------------------------------------------
  free  energy   TOTEN  =      -237.83446496 eV
  energy  without entropy=     -237.83446496  energy(sigma->0) =     -237.83446496
  Edisp (eV):   -1.97242
  in kB      -0.77512    -1.17909    -0.01827     0.00000    -0.00000     0.00668
  external pressure =       -0.66 kB  Pullay stress =        0.00 kB
 VOLUME and BASIS-vectors are now :
 -----------------------------------------------------------------------------
  energy-cutoff  :      600.00
  volume of cell :      642.87
      direct lattice vectors                 reciprocal lattice vectors
     0.005283812 -0.000000000 -5.815122105     0.000044707  0.000000000 -0.171965394
   -10.926043796  0.000000000 -0.002840511    -0.091524415 -0.049415905 -0.000083162
    -5.463021898 10.118199813 -0.001420256     0.000000000  0.098831810 -0.000000000
  length of vectors
     5.815124506 10.926044165 11.498807666     0.171965400  0.104012774  0.098831810

VASP's OUTCAR for polymorph S42, relaxed in r2SCAN+rVV10
  FREE ENERGIE OF THE ION-ELECTRON SYSTEM (eV)
  ---------------------------------------------------
  free  energy   TOTEN  =      -231.92234720 eV
  energy  without entropy=     -231.92234720  energy(sigma->0) =     -231.92234720
  in kB      -1.03647    -1.42483     0.22308    -0.00000     0.00000     0.01121
  external pressure =       -0.75 kB  Pullay stress =        0.00 kB
 VOLUME and BASIS-vectors are now :
 -----------------------------------------------------------------------------
  energy-cutoff  :      600.00
  volume of cell :      630.51
      direct lattice vectors                 reciprocal lattice vectors
     0.010764370  0.000000000 -5.802396552     0.000119227 -0.000000000 -0.172342360
   -10.838291429 -0.000000000 -0.007497937    -0.092265347 -0.049870947 -0.000171167
    -5.419145714 10.025877355 -0.003748969    -0.000000000  0.099741894 -0.000000000
  length of vectors
     5.802406537 10.838294022 11.396726331     0.172342401  0.104881051  0.099741894

VASP's OUTCAR for polymorph S48, relaxed in r2SCAN+D3(BJ)
  FREE ENERGIE OF THE ION-ELECTRON SYSTEM (eV)
  ---------------------------------------------------
  free  energy   TOTEN  =      -238.07727368 eV
  energy  without entropy=     -238.07727368  energy(sigma->0) =     -238.07727368
 Edisp (eV)   -2.23483
  in kB      -0.12566    -0.06852    -0.30346     0.09712    -0.12437    -0.10997
  external pressure =       -0.17 kB  Pullay stress =        0.00 kB
 VOLUME and BASIS-vectors are now :
 -----------------------------------------------------------------------------
  energy-cutoff  :      600.00
  volume of cell :      643.07
      direct lattice vectors                 reciprocal lattice vectors
     6.380713087 -0.018499920  0.019662186     0.156628836  0.011139733  0.040810338
    -0.721445299 10.250003599 -0.028991912     0.000210434  0.097642452  0.023581275
    -2.393592035 -2.369661750  9.833364528    -0.000312565  0.000265607  0.101682516
  length of vectors
     6.380770200 10.275402553 10.394211734     0.162241085  0.100449834  0.101683343

VASP's OUTCAR for polymorph S48, relaxed in r2SCAN+D4
  FREE ENERGIE OF THE ION-ELECTRON SYSTEM (eV)
  ---------------------------------------------------
  free  energy   TOTEN  =      -237.81256805 eV
  energy  without entropy=     -237.81256805  energy(sigma->0) =     -237.81256805
  Edisp (eV):   -1.94470
  in kB      -0.06736    -0.04976    -0.28842     0.08636    -0.13028    -0.08179
  external pressure =       -0.14 kB  Pullay stress =        0.00 kB
 VOLUME and BASIS-vectors are now :
 -----------------------------------------------------------------------------
  energy-cutoff  :      600.00
  volume of cell :      650.78
      direct lattice vectors                 reciprocal lattice vectors
     6.406744662 -0.031704491  0.022644439     0.155998748  0.011408035  0.040519511
    -0.745585911 10.278171653 -0.023279390     0.000399170  0.097375522  0.023399198
    -2.394004178 -2.364980512  9.882681894    -0.000356504  0.000203236  0.101149383
  length of vectors
     6.406863125 10.305205132 10.439913325     0.161578412  0.100148261  0.101150216

VASP's OUTCAR for polymorph S48, relaxed in r2SCAN+rVV10
  FREE ENERGIE OF THE ION-ELECTRON SYSTEM (eV)
  ---------------------------------------------------
  free  energy   TOTEN  =      -231.90307836 eV
  energy  without entropy=     -231.90307836  energy(sigma->0) =     -231.90307836
  in kB      -0.39458    -0.24008    -0.58589     0.21792    -0.35059     0.19897
  external pressure =       -0.41 kB  Pullay stress =        0.00 kB
 VOLUME and BASIS-vectors are now :
 -----------------------------------------------------------------------------
  energy-cutoff  :      600.00
  volume of cell :      637.94
      direct lattice vectors                 reciprocal lattice vectors
     6.344363815 -0.003314391 -0.013455504     0.157712673  0.010500069  0.041007573
    -0.682287456 10.243544052  0.001157304     0.000100559  0.097626521  0.023366713
    -2.397426166 -2.348322964  9.821650262     0.000216052  0.000002881  0.101869310
  length of vectors
     6.344378950 10.266241389 10.379165999     0.163294703  0.100384018  0.101869539

VASP's OUTCAR for polymorph S43, relaxed in r2SCAN+D3(BJ)
  FREE ENERGIE OF THE ION-ELECTRON SYSTEM (eV)
  ---------------------------------------------------
  free  energy   TOTEN  =      -476.19091565 eV
  energy  without entropy=     -476.19091565  energy(sigma->0) =     -476.19091565
 Edisp (eV)   -4.47173
  in kB      -0.23128    -0.07724    -0.24795    -0.11662    -0.14153     0.04856
  external pressure =       -0.19 kB  Pullay stress =        0.00 kB
 VOLUME and BASIS-vectors are now :
 -----------------------------------------------------------------------------
  energy-cutoff  :      600.00
  volume of cell :     1285.53
      direct lattice vectors                 reciprocal lattice vectors
     6.354952582  0.018700208 -0.017022900     0.157373371 -0.013010359 -0.008399769
     0.851473466 10.313542714 -0.021862721    -0.000288943  0.096980927 -0.001330705
     1.069474818  0.272333416 19.615266851     0.000136253  0.000096802  0.050971925
  length of vectors
     6.355002895 10.348654423 19.646288085     0.158133498  0.096990487  0.050972199

VASP's OUTCAR for polymorph S43, relaxed in r2SCAN+D4
  FREE ENERGIE OF THE ION-ELECTRON SYSTEM (eV)
  ---------------------------------------------------
  free  energy   TOTEN  =      -475.66004400 eV
  energy  without entropy=     -475.66004400  energy(sigma->0) =     -475.66004400
  Edisp (eV):   -3.89161
  in kB      -0.16296    -0.04229    -0.22879    -0.10337    -0.13553     0.03767
  external pressure =       -0.14 kB  Pullay stress =        0.00 kB
 VOLUME and BASIS-vectors are now :
 -----------------------------------------------------------------------------
  energy-cutoff  :      600.00
  volume of cell :     1300.68
      direct lattice vectors                 reciprocal lattice vectors
     6.381289249  0.029495578 -0.017384086     0.156746627 -0.013244442 -0.008345800
     0.872468830 10.338161203 -0.019965607    -0.000450922  0.096764462 -0.001342608
     1.073526068  0.278621623 19.720267344     0.000137721  0.000086293  0.050700535
  length of vectors
     6.381381094 10.374930243 19.751431147     0.157526419  0.096774827  0.050700796

VASP's OUTCAR for polymorph S43, relaxed in r2SCAN+rVV10
  FREE ENERGIE OF THE ION-ELECTRON SYSTEM (eV)
  ---------------------------------------------------
  free  energy   TOTEN  =      -463.84369925 eV
  energy  without entropy=     -463.84369925  energy(sigma->0) =     -463.84369925
  in kB      -0.39773    -0.14820    -0.52517    -0.22376    -0.30124    -0.15762
  external pressure =       -0.36 kB  Pullay stress =        0.00 kB
 VOLUME and BASIS-vectors are now :
 -----------------------------------------------------------------------------
  energy-cutoff  :      600.00
  volume of cell :     1274.84
      direct lattice vectors                 reciprocal lattice vectors
     6.321562140  0.009062089  0.017379614     0.158229477 -0.012300449 -0.008400905
     0.801874577 10.303276657  0.017291658    -0.000135367  0.097069348 -0.001376238
     1.061172665  0.279060028 19.578394917    -0.000140340 -0.000074813  0.051085383
  length of vectors
     6.321592526 10.334447818 19.609118018     0.158929052  0.097079198  0.051085630

VASP's OUTCAR for SiSe2 (P2_1/c), relaxed in r2SCAN+D3(BJ)
  FREE ENERGIE OF THE ION-ELECTRON SYSTEM (eV)
  ---------------------------------------------------
  free  energy   TOTEN  =      -157.45484297 eV
  energy  without entropy=     -157.45484297  energy(sigma->0) =     -157.45484297
 Edisp (eV)   -1.64591
  in kB       0.14068    -0.32077     0.20033     0.00000     0.00000     0.06406
  external pressure =        0.01 kB  Pullay stress =        0.00 kB
 VOLUME and BASIS-vectors are now :
 -----------------------------------------------------------------------------
  energy-cutoff  :      600.00
  volume of cell :      319.40
      direct lattice vectors                 reciprocal lattice vectors
    -1.378932912  0.000000000  5.994608343    -0.000506422 -0.000000000  0.166700078
     6.447632169 -0.000000000  0.019587396     0.154987390  0.000000000  0.035651572
    -0.000000000  8.257831584  0.000000000     0.000000000  0.121097166  0.000000000
  length of vectors
     6.151161285  6.447661922  8.257831584     0.166700847  0.159034982  0.121097166

VASP's OUTCAR for SiSe2 (P2_1/c), relaxed in r2SCAN+D4
  FREE ENERGIE OF THE ION-ELECTRON SYSTEM (eV)
  ---------------------------------------------------
  free  energy   TOTEN  =      -157.19972909 eV
  energy  without entropy=     -157.19972909  energy(sigma->0) =     -157.19972909
  Edisp (eV):   -1.37253
  in kB       0.09553    -0.34924     0.16789     0.00000     0.00000     0.05820
  external pressure =       -0.03 kB  Pullay stress =        0.00 kB
 VOLUME and BASIS-vectors are now :
 -----------------------------------------------------------------------------
  energy-cutoff  :      600.00
  volume of cell :      323.44
      direct lattice vectors                 reciprocal lattice vectors
    -1.379159483  0.000000000  6.003684991    -0.000717946 -0.000000000  0.166399443
     6.484594087 -0.000000000  0.027978398     0.154058963  0.000000000  0.035390244
    -0.000000000  8.299726854  0.000000000     0.000000000  0.120485893  0.000000000
  length of vectors
     6.160057983  6.484654444  8.299726854     0.166400992  0.158071608  0.120485893

VASP's OUTCAR for SiSe2 (P2_1/c), relaxed in r2SCAN+rVV10
  FREE ENERGIE OF THE ION-ELECTRON SYSTEM (eV)
  ---------------------------------------------------
  free  energy   TOTEN  =      -154.15843283 eV
  energy  without entropy=     -154.15843283  energy(sigma->0) =     -154.15843283
  in kB       0.01830    -0.37207     0.42557     0.00000     0.00000     0.16938
  external pressure =        0.02 kB  Pullay stress =        0.00 kB
 VOLUME and BASIS-vectors are now :
 -----------------------------------------------------------------------------
  energy-cutoff  :      600.00
  volume of cell :      320.04
      direct lattice vectors                 reciprocal lattice vectors
    -1.447758493  0.000000000  5.982382122    -0.001322789 -0.000000000  0.166837374
     6.462112902 -0.000000000  0.051235574     0.154451793  0.000000000  0.037377902
    -0.000000000  8.262722381  0.000000000     0.000000000  0.121025487  0.000000000
  length of vectors
     6.155071121  6.462316012  8.262722381     0.166842618  0.158910238  0.121025487

VASP's OUTCAR for SiCl4, relaxed in r2SCAN+D3(BJ)
  FREE ENERGIE OF THE ION-ELECTRON SYSTEM (eV)
  ---------------------------------------------------
  free  energy   TOTEN  =      -324.08562380 eV
  energy  without entropy=     -324.08562380  energy(sigma->0) =     -324.08562380
 Edisp (eV)   -3.27720
  in kB      -0.09833    -0.09833    -0.09833     0.00000    -0.00000     0.00000
  external pressure =       -0.10 kB  Pullay stress =        0.00 kB
 VOLUME and BASIS-vectors are now :
 -----------------------------------------------------------------------------
  energy-cutoff  :      600.00
  volume of cell :     1116.47
      direct lattice vectors                 reciprocal lattice vectors
    10.374054702  0.000000000  0.000000000     0.096394325  0.000000000  0.000000000
     0.000000000 10.374054702  0.000000000     0.000000000  0.096394325  0.000000000
     0.000000000  0.000000000 10.374054702     0.000000000  0.000000000  0.096394325
  length of vectors
    10.374054702 10.374054702 10.374054702     0.096394325  0.096394325  0.096394325

VASP's OUTCAR for SiCl4, relaxed in r2SCAN+D4
  FREE ENERGIE OF THE ION-ELECTRON SYSTEM (eV)
  ---------------------------------------------------
  free  energy   TOTEN  =      -323.81952689 eV
  energy  without entropy=     -323.81952689  energy(sigma->0) =     -323.81952689
  Edisp (eV):   -2.98252
  in kB       0.03489     0.03489     0.03489     0.00000     0.00000     0.00000
  external pressure =        0.03 kB  Pullay stress =        0.00 kB
 VOLUME and BASIS-vectors are now :
 -----------------------------------------------------------------------------
  energy-cutoff  :      600.00
  volume of cell :     1126.16
      direct lattice vectors                 reciprocal lattice vectors
    10.403996477  0.000000000  0.000000000     0.096116911  0.000000000  0.000000000
     0.000000000 10.403996477  0.000000000     0.000000000  0.096116911  0.000000000
     0.000000000  0.000000000 10.403996477     0.000000000  0.000000000  0.096116911
  length of vectors
    10.403996477 10.403996477 10.403996477     0.096116911  0.096116911  0.096116911

VASP's OUTCAR for SiCl4, relaxed in r2SCAN+rVV10
  FREE ENERGIE OF THE ION-ELECTRON SYSTEM (eV)
  ---------------------------------------------------
  free  energy   TOTEN  =      -312.61001653 eV
  energy  without entropy=     -312.61001653  energy(sigma->0) =     -312.61001653
  in kB      -0.23574    -0.23574    -0.23574     0.00000     0.00000    -0.00000
  external pressure =       -0.24 kB  Pullay stress =        0.00 kB
 VOLUME and BASIS-vectors are now :
 -----------------------------------------------------------------------------
  energy-cutoff  :      600.00
  volume of cell :     1089.91
      direct lattice vectors                 reciprocal lattice vectors
    10.291140704  0.000000000  0.000000000     0.097170958  0.000000000  0.000000000
     0.000000000 10.291140704  0.000000000     0.000000000  0.097170958  0.000000000
     0.000000000  0.000000000 10.291140704     0.000000000  0.000000000  0.097170958
  length of vectors
    10.291140704 10.291140704 10.291140704     0.097170958  0.097170958  0.097170958

VASP's OUTCAR for SiCl4 gas, relaxed in r2SCAN+D3(BJ)
  FREE ENERGIE OF THE ION-ELECTRON SYSTEM (eV)
  ---------------------------------------------------
  free  energy   TOTEN  =       -40.02316166 eV
  energy  without entropy=      -40.02316166  energy(sigma->0) =      -40.02316166
 Edisp (eV)   -0.06569
  in kB      -0.02203    -0.02253    -0.02311     0.00134    -0.00077    -0.00058
  external pressure =       -0.02 kB  Pullay stress =        0.00 kB
 VOLUME and BASIS-vectors are now :
 -----------------------------------------------------------------------------
  energy-cutoff  :      600.00
  volume of cell :     2568.43
      direct lattice vectors                 reciprocal lattice vectors
    13.407580000  0.000000000  0.000000000     0.074584675 -0.000000000 -0.000000000
     0.000000000 13.708620000  0.000000000     0.000000000  0.072946803 -0.000000000
     0.000000000  0.000000000 13.974080000     0.000000000 -0.000000000  0.071561062
  length of vectors
    13.407580000 13.708620000 13.974080000     0.074584675  0.072946803  0.071561062

VASP's OUTCAR for SiCl4 gas, relaxed in r2SCAN+D4
  FREE ENERGIE OF THE ION-ELECTRON SYSTEM (eV)
  ---------------------------------------------------
  free  energy   TOTEN  =       -40.01723290 eV
  energy  without entropy=      -40.01723290  energy(sigma->0) =      -40.01723290
  Edisp (eV):   -0.05976
  in kB      -0.02166    -0.02223    -0.02277     0.00138    -0.00075    -0.00050
  external pressure =       -0.02 kB  Pullay stress =        0.00 kB
 VOLUME and BASIS-vectors are now :
 -----------------------------------------------------------------------------
  energy-cutoff  :      600.00
  volume of cell :     2568.43
      direct lattice vectors                 reciprocal lattice vectors
    13.407580000 -0.000000000 -0.000000000     0.074584675 -0.000000000 -0.000000000
     0.000000000 13.708620000  0.000000000     0.000000000  0.072946803 -0.000000000
     0.000000000  0.000000000 13.974080000     0.000000000 -0.000000000  0.071561062
  length of vectors
    13.407580000 13.708620000 13.974080000     0.074584675  0.072946803  0.071561062

VASP's OUTCAR for SiCl4 gas, relaxed in r2SCAN+rVV10
  FREE ENERGIE OF THE ION-ELECTRON SYSTEM (eV)
  ---------------------------------------------------
  free  energy   TOTEN  =       -38.56402151 eV
  energy  without entropy=      -38.56402151  energy(sigma->0) =      -38.56402151
  in kB      -0.02278    -0.02379    -0.02442     0.00188    -0.00099    -0.00020
  external pressure =       -0.02 kB  Pullay stress =        0.00 kB
 VOLUME and BASIS-vectors are now :
 -----------------------------------------------------------------------------
  energy-cutoff  :      600.00
  volume of cell :     2568.43
      direct lattice vectors                 reciprocal lattice vectors
    13.407580000 -0.000000000 -0.000000000     0.074584675 -0.000000000 -0.000000000
     0.000000000 13.708620000  0.000000000     0.000000000  0.072946803 -0.000000000
     0.000000000  0.000000000 13.974080000     0.000000000 -0.000000000  0.071561062
  length of vectors
    13.407580000 13.708620000 13.974080000     0.074584675  0.072946803  0.071561062

VASP's OUTCAR for SiSe2 (Ibam), relaxed in r2SCAN+D3(BJ)
  FREE ENERGIE OF THE ION-ELECTRON SYSTEM (eV)
  ---------------------------------------------------
  free  energy   TOTEN  =       -78.64417015 eV
  energy  without entropy=      -78.64417015  energy(sigma->0) =      -78.64417015
 Edisp (eV)   -0.77719
  in kB       0.06153     0.01150     0.15734    -0.00000     0.00000     0.00000
  external pressure =        0.08 kB  Pullay stress =        0.00 kB
 VOLUME and BASIS-vectors are now :
 -----------------------------------------------------------------------------
  energy-cutoff  :      600.00
  volume of cell :      168.03
      direct lattice vectors                 reciprocal lattice vectors
    -0.000000000 -0.000000000  5.837010613    -0.000000000 -0.103376956  0.171320573
     5.951663673 -0.000000000 -0.000000000     0.168020247  0.103376956  0.000000000
    -2.975831837  4.836667863  2.918505306     0.000000000  0.206753912  0.000000000
  length of vectors
     5.837010613  5.951663673  6.384873089     0.200093812  0.197275438  0.206753912

VASP's OUTCAR for SiSe2 (Ibam), relaxed in r2SCAN+D4
  FREE ENERGIE OF THE ION-ELECTRON SYSTEM (eV)
  ---------------------------------------------------
  free  energy   TOTEN  =       -78.52733165 eV
  energy  without entropy=      -78.52733165  energy(sigma->0) =      -78.52733165
  Edisp (eV):   -0.64884
  in kB      -0.06643    -0.08162     0.14095    -0.00000     0.00000     0.00000
  external pressure =       -0.00 kB  Pullay stress =        0.00 kB
 VOLUME and BASIS-vectors are now :
 -----------------------------------------------------------------------------
  energy-cutoff  :      600.00
  volume of cell :      170.67
      direct lattice vectors                 reciprocal lattice vectors
     0.000000000  0.000000000  5.844842941    -0.000000000 -0.102684249  0.171090996
     5.996802570 -0.000000000  0.000000000     0.166755532  0.102684249  0.000000000
    -2.998401285  4.869295962  2.922421471     0.000000000  0.205368498  0.000000000
  length of vectors
     5.844842941  5.996802570  6.421915655     0.199539931  0.195835294  0.205368498

VASP's OUTCAR for SiSe2 (Ibam), relaxed in r2SCAN+rVV10
  FREE ENERGIE OF THE ION-ELECTRON SYSTEM (eV)
  ---------------------------------------------------
  free  energy   TOTEN  =       -76.99293037 eV
  energy  without entropy=      -76.99293037  energy(sigma->0) =      -76.99293037
  in kB      -0.69191    -0.37904     0.04043     0.00000     0.00000     0.00000
  external pressure =       -0.34 kB  Pullay stress =        0.00 kB
 VOLUME and BASIS-vectors are now :
 -----------------------------------------------------------------------------
  energy-cutoff  :      600.00
  volume of cell :      168.27
      direct lattice vectors                 reciprocal lattice vectors
    -0.000000000 -0.000000000  5.845844373     0.000000000 -0.103855488  0.171061687
     5.978908064  0.000000000 -0.000000000     0.167254621  0.103855488  0.000000000
    -2.989454032  4.814382064  2.922922187    -0.000000000  0.207710977  0.000000000
  length of vectors
     5.845844373  5.978908064  6.376408407     0.200120122  0.196875774  0.207710977
